# Phonons of CrO2 in DFT: CeCr2AgO8

Calculated with VASP (r²SCAN+rVV10) and phonopy.

## The displacements

| Run | Atom | Displacement (Å) | Energy above the undisplaced cell (meV) | Restoring force over displacement (eV/Å²) | Electronic steps |
| --- | --- | --- | --- | --- | --- |
| 1 | Cr 1 | 0.0167 0.0000 0.0110 | 5.52 | 22.008 | 25 |
| 2 | O 33 | 0.0167 0.0000 0.0110 | 3.87 | 14.506 | 25 |
| 3 | O 33 | −0.0167 0.0000 −0.0110 | 4.18 | 14.866 | 26 |
| 4 | Cr 1 | −0.0167 0.0000 −0.0110 | 5.52 | 22.023 | 25 |

## The run that the report quotes

```
DAV:  19    -0.111289982868E+04   -0.10119E-02   -0.35752E-02 57192   0.108E+00    0.294E-01
DAV:  20    -0.111290034172E+04   -0.51303E-03   -0.64146E-03 57336   0.393E-01    0.250E-01
DAV:  21    -0.111290015870E+04    0.18302E-03   -0.13149E-03 58008   0.205E-01    0.200E-01
DAV:  22    -0.111289996148E+04    0.19721E-03   -0.71333E-04 56912   0.249E-01    0.645E-02
DAV:  23    -0.111290000698E+04   -0.45499E-04   -0.25618E-04 55192   0.849E-02    0.463E-02
DAV:  24    -0.111290000592E+04    0.10638E-05   -0.10904E-04 48160   0.415E-02    0.140E-02
DAV:  25    -0.111290000660E+04   -0.68525E-06   -0.19086E-05 30512   0.279E-02
   1 F= -.11129000E+04 E0= -.11128714E+04  d E =-.572693E-01  mag=    63.9999
```

```
  FREE ENERGIE OF THE ION-ELECTRON SYSTEM (eV)
  ---------------------------------------------------
  free  energy   TOTEN  =     -1112.90000660 eV

  energy  without entropy=    -1112.84273732  energy(sigma->0) =    -1112.87137196
 POSITION                                       TOTAL-FORCE (eV/Angst)
 -----------------------------------------------------------------------------------
     -7.91722      0.86689      5.81962         0.002509      0.000978     -0.001972
      0.86689      0.86689      2.90981         0.002210     -0.001683      0.002492
      0.86689      0.86689      5.81962         0.003253      0.003439     -0.000391
      0.86689      0.86689      8.72943         0.003031      0.003663      0.000421
     -3.52517      0.86689      5.81962         0.003162      0.003179      0.000287
     -3.52517      0.86689      8.72943         0.003311      0.003327      0.000568
      5.25895      0.86689      5.81962         0.004295      0.005102     -0.001323
     -3.52517      0.86689      2.90981         0.001315      0.002057     -0.001280
      0.86689      5.25895     11.63924        -0.041360     -0.010744     -0.029026
     -7.91722      5.25895      8.72943        -0.038485     -0.007856     -0.044364
      0.86689      5.25895      5.81962         0.000956      0.002492      0.002287
      0.86689      5.25895      8.72943         0.002033      0.003661      0.001479
     -3.52517      5.25895      5.81962         0.003820      0.003532     -0.000078
     -3.52517      5.25895      8.72943         0.004078      0.003320      0.000156
     -3.52517      5.25895     11.63924         0.010065      0.003286      0.004498
      5.25895      5.25895      8.72943         0.007352      0.003026     -0.004068
     -7.45497      3.06292      7.27452        -0.042918      0.013266     -0.025127
      1.32914      3.06292      4.36471        -0.004080      0.000772      0.007049
      1.32914      3.06292      7.27452        -0.004197      0.003778     -0.000237
      1.32914      3.06292     10.18433        -0.007489      0.003984      0.001636
     -3.06292      3.06292      7.27452        -0.002911      0.003424      0.000508
     -3.06292      3.06292     10.18433        -0.000113      0.005819      0.001904
      5.72119      3.06292      7.27452         0.001959      0.007028     -0.001990
     -3.06292      3.06292      4.36471        -0.004232      0.003241      0.000779
      1.32914      7.45497     13.09414        -0.002690      0.005456     -0.001914
     -7.45497      7.45497     10.18433        -0.000766      0.008342      0.003051
      1.32914      7.45497      7.27452        -0.003529      0.003684      0.000475
      1.32914      7.45497     10.18433        -0.003279      0.004464     -0.000285
     -3.06292      7.45497      7.27452        -0.003875      0.003210      0.001267
     -3.06292      7.45497     10.18433        -0.002544      0.001291     -0.000194
     -3.06292      7.45497     13.09414         0.001246     -0.000395     -0.000783
      5.72119      7.45497     10.18433        -0.001599      0.000441     -0.003482
     -5.25895      3.52517      5.81962         0.000694     -0.003889     -0.004186
     -5.25895      3.52517      8.72943         0.003073     -0.003671      0.004076
      3.52517      3.52517      5.81962        -0.002636     -0.003644      0.000012
      3.52517      3.52517      8.72943        -0.002761     -0.003387     -0.000291
     -0.86689      3.52517      5.81962        -0.004659     -0.003433      0.001278
     -0.86689      3.52517      8.72943        -0.005712     -0.004422      0.002253
     -0.86689      3.52517     11.63924        -0.050314     -0.020254     -0.053172
     -0.86689      3.52517      2.90981        -0.047013     -0.016697     -0.030984
      3.52517      7.91722     11.63924        -0.005651     -0.005115     -0.001650
     -5.25895      7.91722      8.72943        -0.002062     -0.001575     -0.001416
     -5.25895      7.91722     11.63924        -0.003333     -0.003556      0.000385
      3.52517      7.91722      8.72943        -0.003445     -0.003711      0.000174
     -0.86689      7.91722      5.81962        -0.003658     -0.003308      0.000239
     -0.86689      7.91722      8.72943        -0.003416     -0.003455     -0.000506
     -0.86689      7.91722     11.63924        -0.004402     -0.008688      0.002198
     -0.86689      7.91722     14.54905        -0.004217     -0.006290     -0.002418
     -5.72119      1.32914      7.27452         0.007872     -0.007319     -0.001389
      3.06292      1.32914      4.36471         0.004207     -0.005642     -0.000995
      3.06292      1.32914      7.27452         0.002794     -0.003711      0.000570
      3.06292      1.32914     10.18433         0.005120     -0.006650     -0.003866
     -1.32914      1.32914      7.27452         0.003223     -0.003449     -0.000145
     -1.32914      1.32914     10.18433         0.006107      0.001505      0.002405
      7.45497      1.32914      7.27452         0.004180     -0.001421     -0.002646
     -1.32914      1.32914      4.36471         0.003587     -0.002743     -0.001006
      3.06292      5.72119     13.09414         0.008580     -0.000184     -0.002572
     -5.72119      5.72119     10.18433         0.006570     -0.001362      0.001173
      3.06292      5.72119      7.27452         0.003962     -0.003651     -0.000189
      3.06292      5.72119     10.18433         0.002573     -0.003845      0.000280
     -1.32914      5.72119      7.27452         0.002507     -0.003205     -0.000783
     -1.32914      5.72119     10.18433         0.002512     -0.006319      0.006661
     -1.32914      5.72119     13.09414        -0.038221      0.008472     -0.025782
      7.45497      5.72119     10.18433        -0.000591     -0.002991      0.000712
     -0.01667      4.39206     13.08310         0.322651      0.008504      0.310484
      0.00000      4.39206      4.36471         0.041899      0.017023     -0.071027
      0.00000      4.39206      7.27452         0.003071      0.000107      0.000502
      0.00000      4.39206     10.18433         0.043371      0.017465     -0.073540
     -4.39206      4.39206      7.27452        -0.007910      0.000047      0.001156
     -4.39206      4.39206     10.18433        -0.004804     -0.000332     -0.004515
      4.39206      4.39206      7.27452        -0.008192      0.000183      0.001333
      4.39206      4.39206     10.18433        -0.000233     -0.001260      0.001946
      0.00000      0.00000      7.27452         0.003813      0.000366      0.001347
      0.00000      0.00000     10.18433         0.002778     -0.002939     -0.000748
      0.00000      0.00000      1.45490         0.003962     -0.000069      0.001110
      0.00000      0.00000      4.36471         0.001825      0.001596     -0.001840
      4.39206      0.00000      7.27452        -0.000306      0.001727      0.001596
     -4.39206      0.00000      4.36471        -0.000746      0.001619     -0.000345
     -4.39206      0.00000      7.27452        -0.003660      0.003541      0.000100
      4.39206      0.00000      4.36471        -0.000771      0.001505      0.000017
     -6.58808      2.19603      5.81962        -0.015914      0.025292      0.046259
      2.19603      2.19603      2.90981        -0.023771      0.032934     -0.035307
      2.19603      2.19603      5.81962        -0.002616      0.001425     -0.001386
      2.19603      2.19603      8.72943        -0.000048     -0.000940     -0.001654
     -2.19603      2.19603      5.81962        -0.001187     -0.000183      0.000383
     -2.19603      2.19603      8.72943        -0.001211     -0.000218     -0.003730
      6.58808      2.19603      5.81962        -0.048543     -0.057973     -0.000510
     -2.19603      2.19603      2.90981         0.006985     -0.002262      0.011892
      2.19603      6.58808     11.63924         0.007323     -0.001995      0.011703
     -6.58808      6.58808      8.72943        -0.046883     -0.056040     -0.000205
      2.19603      6.58808      5.81962        -0.001308     -0.000351     -0.003698
      2.19603      6.58808      8.72943        -0.001476     -0.000499      0.000031
     -2.19603      6.58808      5.81962        -0.000123     -0.000961     -0.001694
     -2.19603      6.58808      8.72943        -0.002590      0.001603     -0.001700
     -2.19603      6.58808     11.63924        -0.024747      0.034233     -0.036322
      6.58808      6.58808      8.72943        -0.016636      0.025881      0.047603
 -----------------------------------------------------------------------------------
    total drift:                                0.003695      0.001391      0.007420
```

## Frequencies at the wave vectors that the supercell holds, in THz

(0.000, 0.500, 0.500): 3.49 3.49 5.26 5.26 9.81 9.81 10.67 10.67 13.92 13.92 14.54 14.54 15.98 15.98 17.88 17.88 19.25 19.25

(0.250, −0.250, −0.250): 4.70 5.68 7.65 7.68 9.63 10.80 10.83 11.15 11.57 12.96 14.75 15.00 16.03 16.73 17.07 17.46 19.14 20.33

(0.000, 0.500, 0.000): 5.09 5.09 6.27 6.27 8.81 8.81 10.99 10.99 13.83 13.83 14.15 14.15 15.94 15.94 17.77 17.77 20.39 20.39

(0.500, 0.500, 0.500): 6.31 6.31 8.28 8.28 9.04 9.04 10.89 10.89 13.28 13.28 15.22 15.22 16.32 16.32 16.47 16.47 20.32 20.32

(0.500, 0.500, 0.000): 6.39 6.39 7.03 7.03 10.01 10.01 11.24 11.24 13.75 13.75 15.47 15.47 16.18 16.18 17.58 17.58 19.11 19.11

(0.500, 0.000, 0.000): 7.25 7.25 8.00 8.00 11.12 11.12 11.34 11.34 13.27 13.27 15.01 15.01 16.05 16.05 16.81 16.81 19.73 19.73
